# Optical properties: MgHg2B12O21, polymorph S8

The nominal charges in MgHg2B12O21 are Mg +2, Hg +2, B +3 and O -2.

Optical properties of MgHg2B12O21 in polymorph S8
Structure: S8 (P1), 36 atoms
Method: independent electrons in r²SCAN+rVV10, shifted by 1.24 eV to HSE06's gap
Left out: excitons, local fields (not in the ±; a field response has them), transitions that need a phonon, spin–orbit coupling in the spectrum, bands over 25 eV up


VASP, static dielectric tensor before the shift
     E(ev)        X           Y           Z          XY          YZ          ZX
    0.000000    2.815912    2.905569    2.695151   -0.029668    0.065623   -0.082018

VASP, HSE06's levels at the band edges (eV)
 k-point     5 :       0.0000    0.0000    0.5000
  band No.  band energies     occupation
    101      -0.0182      2.00000
    102       0.5149      2.00000
    103       4.7662      0.00000
    104       6.1539      0.00000
 k-point     1 :       0.0000    0.0000    0.0000
  band No.  band energies     occupation
    101      -0.0220      2.00000
    102       0.5117      2.00000
    103       4.5829      0.00000
    104       6.3401      0.00000

Direct transitions in r²SCAN+rVV10, with oscillator strengths f along x, y, z
lowest: 2.830 eV at Γ, (O p 80% and Hg d 14%) → (Hg s 48%, O p 26% and O s 16%), f = 0.0146, 0.0644, 0.0261

First and highest prominent peaks of the mean ε₂ below 14 eV
6.56 eV: 1.01, O p → Hg s 40% and O p → O p 30%
10.56 eV: 2.55, O p → B p 33% and O p → O p 27%

Colour of daylight after 10 µm (CIELAB)
after the shift: L* 100, a* 0, b* 0
with no shift: L* 100, a* -4, b* 7

Values (± is the change between k-meshes, and at least the last digit)
Gap in r²SCAN+rVV10 (eV): 2.82
Gap in HSE06 (eV): 4.07 ± 0.01
Least direct gap after the shift (eV): 4.07 ± 0.01
Gap in HSE06 with r²SCAN's spin–orbit change (eV): 4.04 ± 0.01
Mean electronic permittivity after the shift: 2.61 ± 0.01
Most that the missing bands could add to it, by the sum rule: 0.55
Mean permittivity with no shift: 2.81
Mean index at 589 nm: 1.636 ± 0.001
Birefringence at 589 nm without local fields: 0.084 ± 0.001
Abbe number: 42 ± 1
Energy at which absorption first reaches 1 per µm (eV): 4.29 ± 0.05
Absorption 0.5 eV above the least direct gap (1/µm): 1.6 ± 0.3
Exciton's radius in the hydrogen model (Å): 1.7 (under the model's least radius, 8; binding: no value)



Wall time and hardware
Rough PBE steps, only to start the orbitals (for the spectrum), in VASP at 600 eV, 36 atoms of S8 (P1), 8 k-points, 136 bands: 61 s on 16 CPU cores (AMD EPYC)
r²SCAN+rVV10, self-consistent (for the spectrum), in VASP at 600 eV, 36 atoms of S8 (P1), 8 k-points, 136 bands: 108 s on 16 CPU cores (AMD EPYC)
r²SCAN+rVV10, dielectric function at the held density (for the spectrum), in VASP at 600 eV, 36 atoms of S8 (P1), 19 k-points, 224 bands: 262 s on 16 CPU cores (AMD EPYC)
r²SCAN+rVV10, dielectric function at the held density (for the spectrum), in VASP at 600 eV, 36 atoms of S8 (P1), 42 k-points, 224 bands: 556 s on 16 CPU cores (AMD EPYC)
r²SCAN+rVV10, dipoles at single k-points at the held density (for the spectrum), in VASP at 600 eV, 36 atoms of S8 (P1), 2 k-points, 144 bands: 39 s on 16 CPU cores (AMD EPYC)
Rough PBE steps, only to start the orbitals (for HSE06's gap), in VASP at 500 eV, 36 atoms of S8 (P1), 8 k-points, 136 bands: 53 s on 16 CPU cores (AMD EPYC)
r²SCAN, self-consistent (for HSE06's gap), in VASP at 500 eV, 36 atoms of S8 (P1), 8 k-points, 136 bands: 69 s on 16 CPU cores (AMD EPYC)
r²SCAN, continued with the band edges' points (for HSE06's gap), in VASP at 500 eV, 36 atoms of S8 (P1), 9 k-points, 136 bands: 124 s on 16 CPU cores (AMD EPYC)
HSE06, self-consistent from converged r²SCAN orbitals (for HSE06's gap), in VASP at 500 eV, 36 atoms of S8 (P1), 9 k-points, 112 bands: 2346 s on 16 CPU cores (AMD EPYC)
Rough PBE steps, only to start the orbitals (for the error bar of HSE06's gap), in VASP at 500 eV, 36 atoms of S8 (P1), 8 k-points, 135 bands: 42 s on 16 CPU cores (Intel(R) Xeon(R) Processor)
r²SCAN, self-consistent (for the error bar of HSE06's gap), in VASP at 500 eV, 36 atoms of S8 (P1), 8 k-points, 135 bands: 56 s on 16 CPU cores (Intel(R) Xeon(R) Processor)
r²SCAN, continued with the band edges' points (for the error bar of HSE06's gap), in VASP at 500 eV, 36 atoms of S8 (P1), 9 k-points, 136 bands: 94 s on 16 CPU cores (Intel(R) Xeon(R) Processor)
HSE06, self-consistent from converged r²SCAN orbitals (for the error bar of HSE06's gap), in VASP at 500 eV, 36 atoms of S8 (P1), 9 k-points, 112 bands: 1202 s on 16 CPU cores (Intel(R) Xeon(R) Processor)
Rough PBE steps, only to start the orbitals (for the spin–orbit change), in VASP at 500 eV, 36 atoms of S8 (P1), 8 k-points, 135 bands: 36 s on 16 CPU cores (AMD EPYC)
r²SCAN, self-consistent (for the spin–orbit change), in VASP at 500 eV, 36 atoms of S8 (P1), 8 k-points, 135 bands: 57 s on 16 CPU cores (AMD EPYC)
r²SCAN, continued with the band edges' points (for the spin–orbit change), in VASP at 500 eV, 36 atoms of S8 (P1), 9 k-points, 136 bands: 81 s on 16 CPU cores (AMD EPYC)
Rough PBE steps, only to start the orbitals of spinors (for the spin–orbit change), in VASP at 500 eV, 36 atoms of S8 (P1), 8 k-points, 270 bands: 167 s on 16 CPU cores (AMD EPYC)
r²SCAN with spin–orbit coupling, self-consistent (for the spin–orbit change), in VASP at 500 eV, 36 atoms of S8 (P1), 8 k-points, 270 bands: 300 s on 16 CPU cores (AMD EPYC)
r²SCAN with spin–orbit coupling, continued with the band edges' points (for the spin–orbit change), in VASP at 500 eV, 36 atoms of S8 (P1), 9 k-points, 270 bands: 344 s on 16 CPU cores (AMD EPYC)

Further known sources of error: the limited number of empty bands.
